# The study of self-trapping for S4: TlPd2Cl5

Its other runs
| Program | Run | Functional | Cutoff or basis | Atoms | k-mesh | Energy (eV) | Levels round the gap (eV) |
| --- | --- | --- | --- | --- | --- | --- | --- |
| VASP | supercell | pbesol | 300 eV | 48 | one point | −176.33144 | 2.300 2.350 3.463 3.575 |
| VASP | supercell | r2scan+rvv10 | 330 eV | 48 | one point | −801.48519 | 2.365 2.424 3.725 3.777 |
| VASP | neutral supercell distorted for a carrier | pbesol | 300 eV | 48 | one point | −176.17910 | 2.454 2.550 3.466 3.544 |
| VASP | neutral supercell distorted for a carrier | pbesol | 300 eV | 48 | one point | −176.25593 | 2.375 2.459 3.469 3.553 |
| VASP | neutral supercell distorted for a carrier | pbesol | 300 eV | 48 | one point | −176.26568 | 2.351 2.443 3.472 3.552 |
| VASP | neutral supercell distorted for a carrier | pbesol | 300 eV | 48 | one point | −176.19801 | 2.327 2.416 3.477 3.574 |
| VASP | neutral supercell distorted for a carrier | pbesol | 300 eV | 48 | one point | −176.06668 | 2.579 2.655 3.455 3.542 |
| VASP | neutral supercell distorted for a carrier | pbesol | 300 eV | 48 | one point | −176.17886 | 2.470 2.555 3.465 3.551 |
| VASP | neutral supercell distorted for a carrier | pbesol | 300 eV | 48 | one point | −176.26592 | 2.353 2.448 3.472 3.558 |
| VASP | neutral supercell distorted for a carrier | pbesol | 300 eV | 48 | one point | −176.15640 | 2.374 2.530 3.462 3.556 |
| VASP | neutral supercell distorted for a carrier | r2scan+rvv10 | 330 eV | 48 | one point | −801.30045 | 2.603 2.638 3.710 3.755 |
| VASP | neutral supercell distorted for a carrier | r2scan+rvv10 | 330 eV | 48 | one point | −801.25868 | 2.461 2.612 3.720 3.760 |
| VASP | supercell | pbesol | 300 eV | 48 | one point | −176.33103 | 2.305 2.352 3.465 3.575 |
| VASP | supercell | pbesol | 300 eV | 48 | one point | −176.33057 | 2.301 2.352 3.465 3.577 |
| VASP | neutral supercell distorted for a carrier | r2scan+rvv10 | 330 eV | 48 | one point | −801.28792 | 2.574 2.652 3.712 3.753 |
| VASP | supercell | pbesol | 300 eV | 48 | one point | −176.33020 | 2.303 2.352 3.463 3.575 |
